# Phonons of Se in DFT: Mg5V4SeS12

Calculated with VASP (r²SCAN+rVV10) and phonopy.

## The displacements

| Run | Atom | Displacement (Å) | Energy above the undisplaced cell (meV) | Restoring force over displacement (eV/Å²) | Electronic steps |
| --- | --- | --- | --- | --- | --- |
| 1 | Se 1 | 0.0000 0.0000 −0.0200 | 1.59 | 7.941 | 8 |
| 2 | Se 1 | −0.0189 −0.0065 0.0000 | 1.74 | 7.596 | 8 |
| 3 | Se 1 | −0.0151 0.0131 0.0000 | 1.42 | 6.160 | 8 |
| 4 | Se 1 | 0.0000 0.0000 0.0200 | 1.59 | 7.941 | 8 |
| 5 | Se 1 | 0.0189 0.0065 0.0000 | 1.24 | 7.321 | 8 |
| 6 | Se 1 | 0.0151 −0.0131 0.0000 | 1.01 | 6.022 | 8 |

## The run that the report quotes

```
DAV:   2    -0.594941054805E+03   -0.19182E-01   -0.16253E-01  3192   0.845E-01    0.781E-01
DAV:   3    -0.594942519321E+03   -0.14645E-02   -0.36477E-02  3216   0.491E-01    0.126E-01
DAV:   4    -0.594941971628E+03    0.54769E-03   -0.63732E-03  3072   0.173E-01    0.700E-02
DAV:   5    -0.594942050944E+03   -0.79316E-04   -0.50055E-04  3488   0.499E-02    0.177E-02
DAV:   6    -0.594942053569E+03   -0.26248E-05   -0.34570E-05  3144   0.131E-02    0.991E-03
DAV:   7    -0.594942045756E+03    0.78122E-05   -0.69312E-06  2880   0.623E-03    0.140E-03
DAV:   8    -0.594942046021E+03   -0.26485E-06   -0.79505E-07  1744   0.214E-03
   1 F= -.59494205E+03 E0= -.59494205E+03  d E =-.155718E-11
```

```
  FREE ENERGIE OF THE ION-ELECTRON SYSTEM (eV)
  ---------------------------------------------------
  free  energy   TOTEN  =      -594.94204602 eV

  energy  without entropy=     -594.94204602  energy(sigma->0) =     -594.94204602
 POSITION                                       TOTAL-FORCE (eV/Angst)
 -----------------------------------------------------------------------------------
    -18.38946      3.72771     -9.25134         0.017199     -0.028968      0.158818
    -14.08506      3.72771     -9.23134         0.012844     -0.001689      0.001751
     -9.78067      3.72771     -9.23134         0.013280      0.001085      0.000688
     -5.47627      3.72771     -9.23134         0.013733     -0.000561      0.001117
    -11.93286      0.00000     -9.23134         0.012773      0.000821      0.001110
     -7.62847      0.00000     -9.23134         0.012339     -0.000423      0.000702
     -3.32408      0.00000     -9.23134         0.013132     -0.001374      0.001739
    -18.38946      3.72771     -4.19606         0.012920     -0.001077      0.007731
    -14.08506      3.72771     -4.19606         0.013072     -0.000363     -0.000242
     -9.78067      3.72771     -4.19606         0.013552     -0.001520     -0.000484
     -5.47627      3.72771     -4.19606         0.013124     -0.000706     -0.000215
    -11.93286      0.00000     -4.19606         0.012731     -0.001569     -0.000195
     -7.62847      0.00000     -4.19606         0.012577     -0.000788     -0.000463
     -3.32408      0.00000     -4.19606         0.013014     -0.001546     -0.000261
    -11.25114     -2.87874     -5.87449         0.001258     -0.002271     -0.026586
    -15.55554      4.57669     -5.87449        -0.006449      0.011246     -0.000825
    -11.25114      4.57669     -5.87449        -0.003458      0.013359     -0.001022
     -6.94675      4.57669     -5.87449        -0.006907      0.012523     -0.000777
    -13.40334      0.84898     -5.87449        -0.005951      0.011923     -0.000299
     -9.09895      0.84898     -5.87449        -0.005686      0.008672     -0.000835
     -4.79455      0.84898     -5.87449        -0.006344      0.011603     -0.000026
    -11.25114     -2.87874     -0.83921        -0.044140      0.042244     -0.049680
    -15.55554      4.57669     -0.83921        -0.001598      0.013327     -0.003880
    -11.25114      4.57669     -0.83921        -0.004860      0.011840      0.000212
     -6.94675      4.57669     -0.83921        -0.005026      0.008823     -0.004098
    -13.40334      0.84898     -0.83921        -0.005904      0.011463     -0.000324
     -9.09895      0.84898     -0.83921        -0.005801      0.011604      0.000581
     -4.79455      0.84898     -0.83921        -0.007414      0.012330     -0.000392
     -9.09895     -0.84898     -7.55292        -0.007919     -0.013369     -0.003822
     -4.79455     -0.84898     -7.55292        -0.006245     -0.010446     -0.000218
     -9.09895      6.60645     -7.55292         0.027185      0.016950     -0.045411
    -15.55554      2.87874     -7.55292        -0.011164     -0.009583     -0.004042
    -11.25114      2.87874     -7.55292        -0.007720     -0.011062     -0.000332
     -6.94675      2.87874     -7.55292        -0.006876     -0.010661      0.000166
    -13.40334     -0.84898     -7.55292        -0.007185     -0.010724      0.000585
     -9.09895     -0.84898     -2.51764        -0.006078     -0.010004     -0.000798
     -4.79455     -0.84898     -2.51764        -0.007136     -0.011117     -0.000220
     -9.09895      6.60645     -2.51764        -0.014731     -0.025036     -0.027120
    -15.55554      2.87874     -2.51764        -0.006222     -0.011952     -0.000750
    -11.25114      2.87874     -2.51764        -0.007154     -0.010690      0.000038
     -6.94675      2.87874     -2.51764        -0.007323     -0.013150     -0.001073
    -13.40334     -0.84898     -2.51764        -0.009441     -0.009164     -0.000849
 -----------------------------------------------------------------------------------
    total drift:                               -0.000005      0.000000     -0.000068
```

## Frequencies at the wave vectors that the supercell holds, in THz

(0.143, −0.429, 0.000): 0.96 1.51 1.65 2.45 4.00 4.15 6.43 6.56 7.48

(−0.429, 0.286, 0.500): 1.21 1.81 2.16 2.67 3.78 3.89 5.78 6.84 7.12

(0.000, 0.000, 0.500): 1.94 1.95 1.95 2.73 3.92 3.92 5.89 6.95 6.95

Further known sources of error: the form of the fit or interpolation.
